# Ideal strength: CaNi5Sn3, polymorph S1 (part 1 of 2)

CaNi5Sn3 is treated as an alloy, with no charges.

## Ideal strength of CaNi5Sn3, polymorph S1

The ideal strength is the highest stress that a perfect crystal bears before it gives way. A real one fails at its flaws far sooner, but the ideal strength sets the limit, and shows which bonds go first and whether shear or tension is the easier way to fail.

The settings and the unstrained structure are those of the elastic constants: VASP with plane waves up to 600 eV and r²SCAN+rVV10, in a cell of 18 atoms with a 10×6×6 k-mesh. In this calculation the cell at rest has no gap, so every cell's levels are filled by linear tetrahedra, whether or not its distortion opens one. There is no spin polarisation or spin–orbit coupling. A load is applied in steps, each to the last one's relaxed cell. One strain is imposed, and the other five and the atoms relax until those stresses match the unstrained cell's, to forces under 10 meV/Å, or 20 after eight points. A relaxation starts from a guess in the open learned potential PET-OMat, where that stays near the start. That guess could break a bond too soon, so where the stress falls by over 3% straight after its highest, the step is done again without it. A load ends once its stress has fallen by about 2% from its highest, or after twelve steps, or at a step that doesn't settle. So only the first peak is found, which may be a slip or a change of structure rather than a fracture. The first pull is across the most widely spaced planes. The shear slides the most widely spaced planes along their shortest repeat, in one sense only. The cell keeps whatever symmetry the load leaves it, so a weaker way of failing that breaks that symmetry, or needs a larger cell, would be missed. The numbers of k-points and of points in the Fourier grids stay as they were, so along a stretch the k-mesh gets finer and the grids coarser.

For each point the listings have VASP's last cycle, its energy in eV and its stress, and then the largest force. The stress is in kbar, in the order xx, yy, zz, xy, yz, zx, and is positive in compression. In the tables it is multiplied by −0.1 and resolved on the load. It is the true stress, and the strain is the engineering one. Normal stresses first have the finite basis's offset taken off, which is 1.875 GPa, with tension positive, times the unstrained volume over the cell's own. The unstrained cell keeps a stress of 0.017 0.017 -0.045 0.000 0.000 0.000 GPa, with tension positive and in the order xx, yy, zz, yz, xz, xy. Indices are the conventional cell's, and Cartesian directions refer to the frame that has z along c and y in the plane of a and b. The unstrained cell's last point was:

```
DAV:   9    -0.298218218185E+03    0.59739E-06   -0.13128E-07  7728   0.822E-03
   1 F= -.29821822E+03 E0= -.29821822E+03  d E =0.000000E+00
  in kB     -18.92243   -18.92243   -18.29423     0.00000    -0.00000     0.00000
```

### The pull along [2 1 0]

In Cartesian axes the pull is along (0.87, -0.50, 0.00). Each step adds a strain of 3% to the last cell.

Step 1:

```
point 1
DAV:  21    -0.298111658290E+03    0.87530E-06   -0.71180E-07 16872   0.323E-02
   1 F= -.29811166E+03 E0= -.29811166E+03  d E =0.000000E+00
  in kB     -44.58216   -25.43213   -15.25718    16.58442     0.00000     0.00000
  largest force 25.1 meV/Å
point 2
DAV:  17    -0.298112065421E+03    0.21255E-06   -0.13488E-06 16176   0.273E-02
   1 F= -.29811207E+03 E0= -.29811207E+03  d E =0.000000E+00
  in kB     -45.81237   -27.28474   -17.10523    16.04540     0.00000     0.00000
  largest force 16.0 meV/Å
point 3
DAV:  14    -0.298112120323E+03   -0.35300E-06   -0.38390E-06 22072   0.401E-02
   1 F= -.29811212E+03 E0= -.29811212E+03  d E =0.000000E+00
  in kB     -47.12063   -28.97668   -19.38559    15.71312     0.00000     0.00000
  largest force 12.8 meV/Å
point 4
DAV:  15    -0.298112037198E+03    0.70080E-06   -0.71564E-07 14480   0.267E-02
   1 F= -.29811204E+03 E0= -.29811204E+03  d E =0.000000E+00
  in kB     -47.06510   -28.66230   -18.85247    15.93730     0.00000     0.00000
  largest force 8.1 meV/Å
point 5
DAV:  16    -0.298112126490E+03    0.25528E-06   -0.41546E-07 14432   0.172E-02
   1 F= -.29811213E+03 E0= -.29811213E+03  d E =0.000000E+00
  in kB     -46.72957   -28.28175   -18.55751    15.97627     0.00000     0.00000
  largest force 11.3 meV/Å
point 6
DAV:  15    -0.298112218362E+03   -0.27212E-08   -0.49942E-07 14376   0.211E-02
   1 F= -.29811222E+03 E0= -.29811222E+03  d E =0.000000E+00
  in kB     -46.72197   -28.18975   -18.38114    16.04938     0.00000     0.00000
  largest force 4.8 meV/Å
```

The last point's cell, positions and forces are:

```
  volume of cell :      295.75
      direct lattice vectors                 reciprocal lattice vectors
     0.000000000  0.000000000  4.158624904    -0.000000000 -0.000000000  0.240464101
     9.153146309 -0.154891365  0.000000000     0.110372956  0.066238763 -0.000000000
    -4.710712971  7.849411570  0.000000000     0.002177974  0.128705165 -0.000000000

 POSITION                                       TOTAL-FORCE (eV/Angst)
 -----------------------------------------------------------------------------------
      4.51169      2.49665      0.00000        -0.001137     -0.002663     -0.000000
     -0.09368      5.15556      0.00000        -0.001738     -0.002316     -0.000000
     -0.01746      2.65640      2.07931        -0.002014      0.004361      0.000000
      2.13445      6.46764      2.07931         0.001779     -0.002886      0.000000
     -2.38839      6.47988      2.07931        -0.001040      0.000801      0.000000
      4.53391      5.08231      2.07931        -0.003388      0.000098      0.000000
      2.30924      1.31308      2.07931         0.004784      0.000436     -0.000000
      6.80593      1.17153      2.07931         0.001214     -0.000500      0.000000
      1.45018      7.71936      0.00000         0.000295      0.002722      0.000000
      1.44383      2.50078      0.00000        -0.000699     -0.001210     -0.000000
      5.96007      5.11557      0.00000         0.002210      0.001617      0.000000
      0.01231      0.02132      2.07931         0.000728      0.001262     -0.000000
      3.52153      6.09947      0.00000         0.000089      0.000155      0.000000
      1.88184     -0.02905      0.00000        -0.000004     -0.000867      0.000000
     -0.96608      1.61520      0.00000        -0.000748     -0.000437      0.000000
     -0.12397      7.75710      2.07931         0.001280     -0.000239     -0.000000
      6.77983      3.77119      2.07931        -0.000847      0.000990     -0.000000
      2.22667      3.85670      2.07931        -0.000764     -0.001323     -0.000000
 -----------------------------------------------------------------------------------
    total drift:                                0.000983      0.001703      0.000000
```

Step 2:

```
point 1
DAV:  21    -0.297824006608E+03    0.24609E-06   -0.62609E-07 16248   0.172E-02
   1 F= -.29782401E+03 E0= -.29782401E+03  d E =0.000000E+00
  in kB     -65.57237   -32.65090   -15.67979    28.51083     0.00000     0.00000
  largest force 29.3 meV/Å
point 2
DAV:  17    -0.297825341969E+03   -0.73181E-06   -0.10878E-06 16040   0.256E-02
   1 F= -.29782534E+03 E0= -.29782534E+03  d E =0.000000E+00
  in kB     -67.70585   -35.06400   -18.05948    28.26867     0.00000     0.00000
  largest force 3.8 meV/Å
```

The last point's cell, positions and forces are:

```
  volume of cell :      298.92
      direct lattice vectors                 reciprocal lattice vectors
     0.000000000  0.000000000  4.124429629     0.000000000  0.000000000  0.242457767
     9.337616509 -0.315637793 -0.000000000     0.109398731  0.068190176 -0.000000000
    -4.942158581  7.928794224  0.000000000     0.004355060  0.128837168 -0.000000000

 POSITION                                       TOTAL-FORCE (eV/Angst)
 -----------------------------------------------------------------------------------
      4.53249      2.40707      0.00000        -0.001981      0.001089     -0.000000
     -0.18167      5.12878      0.00000         0.001933     -0.001171     -0.000000
     -0.07660      2.69425      2.06221        -0.000990      0.001153      0.000000
      2.05867      6.44347      2.06221         0.002465      0.000389      0.000000
     -2.54195      6.52578      2.06221        -0.003241      0.001033     -0.000000
      4.55087      5.00459      2.06221        -0.000896      0.002329      0.000000
      2.37159      1.28079      2.06221         0.001494     -0.000281     -0.000000
      6.92247      1.06150      2.06221         0.002515     -0.002290      0.000000
      1.34123      7.67216      0.00000         0.002749      0.000280     -0.000000
      1.41489      2.45066      0.00000        -0.000496     -0.000860     -0.000000
      5.97367      4.99762      0.00000        -0.001132      0.002521     -0.000000
      0.02582      0.04473      2.06221        -0.001570     -0.002720      0.000000
      3.48469      6.03566      0.00000        -0.001915     -0.003317     -0.000000
      1.90228     -0.06196      0.00000        -0.001209     -0.001354      0.000000
     -1.00480      1.61644      0.00000        -0.000568     -0.001724     -0.000000
     -0.25272      7.74327      2.06221        -0.000294      0.001339     -0.000000
      6.83223      3.65277      2.06221         0.001307      0.000415     -0.000000
      2.20596      3.82083      2.06221         0.001829      0.003168     -0.000000
 -----------------------------------------------------------------------------------
    total drift:                               -0.001482     -0.002565      0.000000
```

Step 3:

```
point 1
DAV:  36    -0.297406811654E+03    0.14572E-06   -0.25959E-06 18104   0.754E-02
   1 F= -.29740681E+03 E0= -.29740681E+03  d E =0.000000E+00
  in kB     -79.88369   -37.89520   -15.25978    36.36311     0.00000     0.00000
  largest force 34.6 meV/Å
point 2
DAV:  19    -0.297408258939E+03   -0.36091E-06   -0.10408E-06 15672   0.266E-02
   1 F= -.29740826E+03 E0= -.29740826E+03  d E =0.000000E+00
  in kB     -80.64397   -39.08784   -17.58558    35.98867     0.00000     0.00000
  largest force 25.8 meV/Å
point 3
DAV:  21    -0.297406395331E+03   -0.95759E-07   -0.38805E-07 15264   0.165E-02
   1 F= -.29740640E+03 E0= -.29740640E+03  d E =0.000000E+00
  in kB     -80.53779   -39.59965   -19.01177    35.45346     0.00000     0.00000
  largest force 52.9 meV/Å
point 4
DAV:  18    -0.297408315018E+03   -0.50183E-06   -0.38633E-06 21360   0.410E-02
   1 F= -.29740832E+03 E0= -.29740832E+03  d E =0.000000E+00
  in kB     -80.54426   -39.16240   -17.96558    35.83774     0.00000     0.00000
  largest force 28.3 meV/Å
point 5
DAV:  15    -0.297408389691E+03    0.65324E-06   -0.30865E-06 21048   0.598E-02
   1 F= -.29740839E+03 E0= -.29740839E+03  d E =0.000000E+00
  in kB     -80.48530   -39.01979   -17.75313    35.91018     0.00000     0.00000
  largest force 6.2 meV/Å
```

The last point's cell, positions and forces are:

```
  volume of cell :      301.87
      direct lattice vectors                 reciprocal lattice vectors
     0.000000000  0.000000000  4.090372003    -0.000000000 -0.000000000  0.244476541
     9.526799778 -0.482628730  0.000000000     0.108523764  0.070207524 -0.000000000
    -5.181368628  8.009136260  0.000000000     0.006539617  0.129088098 -0.000000000

 POSITION                                       TOTAL-FORCE (eV/Angst)
 -----------------------------------------------------------------------------------
      4.55002      2.31709      0.00000        -0.000928      0.000987      0.000000
     -0.26835      5.09898      0.00000         0.001319     -0.000310      0.000000
     -0.15772      2.74138      2.04519         0.003364      0.000594     -0.000000
      1.99306      6.41676      2.04519         0.003398     -0.000540      0.000000
     -2.68557      6.56506      2.04519        -0.002846     -0.000583     -0.000000
      4.56054      4.93442      2.04519        -0.002167      0.002673      0.000000
      2.45296      1.23410      2.04519        -0.001168      0.003210     -0.000000
      7.02829      0.95676      2.04519         0.000918     -0.002756     -0.000000
      1.22936      7.61910      0.00000         0.000114     -0.000702      0.000000
      1.37551      2.38246      0.00000        -0.001312     -0.002273     -0.000000
      5.98365      4.87421      0.00000        -0.000665     -0.000253      0.000000
      0.04954      0.08581      2.04519         0.001614      0.002796      0.000000
      3.44668      5.96983      0.00000         0.001553      0.002690      0.000000
     -3.25124      7.90521      0.00000        -0.002478      0.000981      0.000000
      8.47174      1.13695      0.00000         0.002088     -0.001655      0.000000
     -0.38140      7.72519      2.04519         0.001895     -0.000724     -0.000000
      6.88091      3.53229      2.04519        -0.001575      0.001279     -0.000000
      2.17631      3.76948      2.04519        -0.003126     -0.005414     -0.000000
 -----------------------------------------------------------------------------------
    total drift:                                0.004712      0.008160      0.000000
```

Step 4:

```
point 1
DAV:  38    -0.296913928719E+03    0.28437E-06   -0.47491E-07 15160   0.223E-02
   1 F= -.29691393E+03 E0= -.29691393E+03  d E =0.000000E+00
  in kB     -86.74562   -40.84249   -15.16848    39.75328     0.00000     0.00000
  largest force 33.5 meV/Å
point 2
DAV:  19    -0.296915784874E+03   -0.24329E-06   -0.10914E-06 16320   0.259E-02
   1 F= -.29691578E+03 E0= -.29691578E+03  d E =0.000000E+00
  in kB     -86.66934   -41.09630   -18.00400    39.46741     0.00000     0.00000
  largest force 13.7 meV/Å
point 3
DAV:  17    -0.296915605575E+03   -0.23049E-06   -0.13337E-06 16296   0.249E-02
   1 F= -.29691561E+03 E0= -.29691561E+03  d E =0.000000E+00
  in kB     -86.35499   -41.03186   -17.86339    39.25098     0.00000     0.00000
  largest force 5.5 meV/Å
```

The last point's cell, positions and forces are:

```
  volume of cell :      304.13
      direct lattice vectors                 reciprocal lattice vectors
    -0.000000000  0.000000000  4.050668303     0.000000000  0.000000000  0.246872843
     9.720768579 -0.656170875 -0.000000000     0.107753092  0.072302618  0.000000000
    -5.428644938  8.090347095  0.000000000     0.008739358  0.129468224  0.000000000

 POSITION                                       TOTAL-FORCE (eV/Angst)
 -----------------------------------------------------------------------------------
      4.56304      2.23473      0.00000        -0.000625     -0.001829      0.000000
     -0.34619      5.06907      0.00000        -0.001271     -0.001456     -0.000000
     -0.24509      2.78356      2.02533        -0.005235      0.001692     -0.000000
      1.92572      6.40074      2.02533         0.000495     -0.000048      0.000000
     -2.82517      6.59374      2.02533        -0.001419      0.001515      0.000000
      4.58034      4.86809      2.02533        -0.000290      0.000405      0.000000
      2.53318      1.17952      2.02533         0.004083     -0.003688     -0.000000
      7.12293      0.85020      2.02533         0.002022     -0.000471      0.000000
      1.09197      7.57082      0.00000         0.002352     -0.003457     -0.000000
      1.32293      2.29138      0.00000         0.001933      0.003348      0.000000
      6.01054      4.73108      0.00000        -0.004170      0.000308     -0.000000
      0.08618      0.14927      2.02533         0.001006      0.001742     -0.000000
      3.40839      5.90350      0.00000        -0.002025     -0.003508      0.000000
     -3.46631      7.93033      0.00000        -0.001489      0.004225      0.000000
      8.60103      0.96325      0.00000         0.004404      0.000823      0.000000
     -0.52873      7.71517      2.02533         0.000133     -0.001758     -0.000000
      6.94590      3.39970      2.02533        -0.001589     -0.000764      0.000000
      2.14059      3.70762      2.02533         0.001686      0.002920      0.000000
 -----------------------------------------------------------------------------------
    total drift:                                0.005750      0.009961      0.000000
```

Step 5:

```
point 1
DAV:  20    -0.296395287348E+03    0.80339E-06   -0.25985E-06 20592   0.440E-02
   1 F= -.29639529E+03 E0= -.29639529E+03  d E =0.000000E+00
  in kB     -88.20189   -42.12926   -14.41005    39.90007     0.00000     0.00000
  largest force 50.6 meV/Å
point 2
DAV:  15    -0.296398073742E+03   -0.38670E-06   -0.46920E-06 23608   0.707E-02
   1 F= -.29639807E+03 E0= -.29639807E+03  d E =0.000000E+00
  in kB     -87.87039   -41.57072   -17.45386    40.09669     0.00000     0.00000
  largest force 9.5 meV/Å
```

The last point's cell, positions and forces are:

```
  volume of cell :      306.13
      direct lattice vectors                 reciprocal lattice vectors
     0.000000000  0.000000000  4.009931959     0.000000000  0.000000000  0.249380790
     9.920479566 -0.835052411  0.000000000     0.107068052  0.074446129 -0.000000000
    -5.683416370  8.173861127 -0.000000000     0.010938213  0.129946717 -0.000000000

 POSITION                                       TOTAL-FORCE (eV/Angst)
 -----------------------------------------------------------------------------------
      4.56718      2.16414      0.00000        -0.002741     -0.000392     -0.000000
     -0.40939      5.03736      0.00000         0.001031     -0.002569     -0.000000
     -0.33074      2.80752      2.00497        -0.001211      0.003832     -0.000000
      1.86469      6.40091      2.00497        -0.002762     -0.000958      0.000000
     -2.96265      6.62164      2.00497         0.004046     -0.003855      0.000000
      4.61101      4.81532      2.00497         0.000551     -0.002872      0.000000
      2.59675      1.11733      2.00497         0.003924      0.000867      0.000000
      7.21583      0.74509      2.00497        -0.005361      0.001577     -0.000000
      0.94376      7.52454      0.00000        -0.005940      0.007423     -0.000000
      1.26890      2.19781      0.00000         0.000954      0.001652     -0.000000
      6.04456      4.57959      0.00000         0.009399     -0.001433     -0.000000
      0.12337      0.21369      2.00497        -0.003502     -0.006066      0.000000
      3.36205      5.82324      0.00000         0.001815      0.003144     -0.000000
     -3.69996      7.94948      0.00000        -0.001103      0.000982      0.000000
      8.73443      0.77048      0.00000         0.001402     -0.000464     -0.000000
     -0.68816      7.71822      2.00497         0.001035      0.001633      0.000000
      7.02825      3.26315      2.00497         0.000897      0.001713     -0.000000
      2.10072      3.63856      2.00497        -0.002433     -0.004215      0.000000
 -----------------------------------------------------------------------------------
    total drift:                                0.001850      0.003204      0.000000
```

Step 6:

```
point 1
DAV:  22    -0.295865506092E+03    0.40862E-07   -0.63071E-07 16272   0.341E-02
   1 F= -.29586551E+03 E0= -.29586551E+03  d E =0.000000E+00
  in kB     -86.70017   -41.43492   -14.34375    39.20085     0.00000     0.00000
  largest force 59.1 meV/Å
point 2
DAV:  17    -0.295869471014E+03   -0.20934E-06   -0.27178E-06 20720   0.500E-02
   1 F= -.29586947E+03 E0= -.29586947E+03  d E =0.000000E+00
  in kB     -87.57442   -41.18119   -17.36875    40.17772     0.00000     0.00000
  largest force 23.1 meV/Å
point 3
DAV:  17    -0.295870293642E+03    0.80378E-06   -0.11907E-06 17488   0.343E-02
   1 F= -.29587029E+03 E0= -.29587029E+03  d E =0.000000E+00
  in kB     -86.75977   -40.80949   -17.98824    39.79411     0.00000     0.00000
  largest force 23.8 meV/Å
point 4
DAV:  15    -0.295870127373E+03    0.69507E-07   -0.28547E-06 19968   0.475E-02
   1 F= -.29587013E+03 E0= -.29587013E+03  d E =0.000000E+00
  in kB     -87.12812   -41.04161   -17.58703    39.91210     0.00000     0.00000
  largest force 11.6 meV/Å
point 5
DAV:  15    -0.295870139415E+03   -0.12168E-06   -0.70972E-07 14544   0.273E-02
   1 F= -.29587014E+03 E0= -.29587014E+03  d E =0.000000E+00
  in kB     -86.69100   -40.78339   -17.15215    39.75716     0.00000     0.00000
  largest force 15.8 meV/Å
point 6
DAV:  15    -0.295870164332E+03    0.30781E-06   -0.75755E-07 14664   0.261E-02
   1 F= -.29587016E+03 E0= -.29587016E+03  d E =0.000000E+00
  in kB     -86.79279   -40.80218   -17.13938    39.82904     0.00000     0.00000
  largest force 9.3 meV/Å
```

The last point's cell, positions and forces are:

```
  volume of cell :      308.23
      direct lattice vectors                 reciprocal lattice vectors
     0.000000000  0.000000000  3.968437233     0.000000000  0.000000000  0.251988363
    10.128576863 -1.015152165  0.000000000     0.106400116  0.076522275 -0.000000000
    -5.943436017  8.264028769 -0.000000000     0.013070176  0.130406341 -0.000000000

 POSITION                                       TOTAL-FORCE (eV/Angst)
 -----------------------------------------------------------------------------------
      4.56292      2.10530      0.00000         0.000216      0.004286      0.000000
     -0.45822      5.00425      0.00000         0.003604      0.002330      0.000000
     -0.38803      2.80102      1.98422        -0.001598     -0.000821     -0.000000
      1.80962      6.42084      1.98422        -0.004054      0.003783     -0.000000
     -3.10706      6.66576      1.98422         0.003320     -0.002312      0.000000
      4.65580      4.77759      1.98422         0.005303     -0.001619     -0.000000
      2.61977      1.06446      1.98422         0.000088     -0.001795     -0.000000
      7.32624      0.64209      1.98422        -0.003662      0.001719     -0.000000
      0.78180      7.50464      0.00000        -0.007904      0.004976      0.000000
      1.22460      2.12108      0.00000        -0.001419     -0.002457      0.000000
      6.10831      4.42938      0.00000         0.008261     -0.004357      0.000000
      0.14106      0.24432      1.98422         0.000461      0.000799     -0.000000
      3.31099      5.73480      0.00000        -0.000218     -0.000378      0.000000
     -3.95976      7.97266      0.00000        -0.001630     -0.002154      0.000000
      8.88440      0.55707      0.00000        -0.001051     -0.002489      0.000000
     -0.85012      7.73414      1.98422        -0.000055      0.000662      0.000000
      7.12302      3.13084      1.98422         0.000601      0.000283     -0.000000
      2.06606      3.57852      1.98422        -0.000263     -0.000456     -0.000000
 -----------------------------------------------------------------------------------
    total drift:                               -0.001259     -0.002183      0.000000
```

Step 7:

```
point 1
DAV:  25    -0.295369448995E+03   -0.12192E-06   -0.49729E-07 16224   0.201E-02
   1 F= -.29536945E+03 E0= -.29536945E+03  d E =0.000000E+00
  in kB     -63.55323   -31.24122   -21.37986    27.98302     0.00000     0.00000
  largest force 103.8 meV/Å
point 2
DAV:  22    -0.295389848154E+03    0.16425E-06   -0.30673E-06 18488   0.776E-02
   1 F= -.29538985E+03 E0= -.29538985E+03  d E =0.000000E+00
  in kB     -60.30968   -32.28053   -19.33594    24.27396     0.00000     0.00000
  largest force 33.8 meV/Å
point 3
DAV:  18    -0.295390003159E+03    0.64611E-07   -0.13818E-06 16224   0.233E-02
   1 F= -.29539000E+03 E0= -.29539000E+03  d E =0.000000E+00
  in kB     -57.54964   -30.63041   -15.45317    23.31274     0.00000     0.00000
  largest force 10.7 meV/Å
point 4
DAV:  19    -0.295390498309E+03   -0.32210E-06   -0.18118E-06 14616   0.240E-02
   1 F= -.29539050E+03 E0= -.29539050E+03  d E =0.000000E+00
  in kB     -58.70056   -31.31814   -16.74043    23.71387     0.00000     0.00000
  largest force 14.4 meV/Å
point 5
DAV:  16    -0.295390740609E+03   -0.43678E-07   -0.16466E-06 15928   0.289E-02
   1 F= -.29539074E+03 E0= -.29539074E+03  d E =0.000000E+00
  in kB     -58.69731   -31.24748   -17.45810    23.77226     0.00000     0.00000
  largest force 9.1 meV/Å
```

The last point's cell, positions and forces are:

```
  volume of cell :      311.28
      direct lattice vectors                 reciprocal lattice vectors
     0.000000000  0.000000000  3.714715840     0.000000000  0.000000000  0.269199595
    10.468942796 -0.982372008 -0.000000000     0.102335086  0.072620313 -0.000000000
    -6.085230410  8.575184482  0.000000000     0.011723494  0.124934940 -0.000000000

 POSITION                                       TOTAL-FORCE (eV/Angst)
 -----------------------------------------------------------------------------------
      4.75131      2.40852      0.00000         0.000203     -0.001922     -0.000000
     -0.28982      5.31901      0.00000        -0.001766     -0.000785     -0.000000
     -0.54338      2.90343      1.85736        -0.001186      0.000294      0.000000
      2.11426      7.11490      1.85736         0.003706      0.003996     -0.000000
     -2.93165      6.82034      1.85736        -0.001661     -0.001683     -0.000000
      5.10455      5.38845      1.85736         0.001608      0.005208      0.000000
      2.78613      0.98113      1.85736         0.000847     -0.000880      0.000000
      7.37242      0.87128      1.85736        -0.000628     -0.002280     -0.000000
      0.74374      7.89591      0.00000         0.006685     -0.006127      0.000000
      1.12161      1.94269      0.00000        -0.000064     -0.000112     -0.000000
      6.46619      4.59205      0.00000        -0.008649      0.002726     -0.000000
      0.19629      0.33999      1.85736         0.001383      0.002395     -0.000000
      3.34660      5.79648      0.00000         0.000633      0.001096     -0.000000
     -4.16639      8.10036      0.00000         0.002270      0.000621     -0.000000
      9.09831      0.44198      0.00000        -0.000597      0.002276     -0.000000
      5.13456     -0.31035      1.85736        -0.001255     -0.000370      0.000000
     -2.83605      4.29148      1.85736         0.000307     -0.001272     -0.000000
      1.98474      3.43766      1.85736        -0.001837     -0.003182     -0.000000
 -----------------------------------------------------------------------------------
    total drift:                               -0.017063     -0.029552      0.000000
```

The table follows the longest of each kind of bond that the unstrained crystal has, which are the contacts within 1.2 times an atom's nearest distance and under 1 Å longer than the sum of the covalent radii. Together, the steps are:

| strain (%) | stress (GPa) | energy (meV/atom) | volume (Å³/atom) | space group | longest Ca–Ni (Å) | longest Ca–Sn (Å) | longest Ni–Ni (Å) | longest Ni–Sn (Å) |
| --- | --- | --- | --- | --- | --- | --- | --- | --- |
| 0.00 | 0.017 | 0.00 | 16.238 | P-62m | 3.311 | 3.332 | 2.674 | 2.804 |
| 3.00 | 3.746 | 5.89 | 16.431 | Amm2 | 3.368 | 3.376 | 2.771 | 2.797 |
| 6.09 | 6.569 | 21.83 | 16.607 | Amm2 | 3.432 | 3.415 | 2.878 | 2.790 |
| 9.27 | 8.307 | 44.99 | 16.771 | Amm2 | 3.489 | 3.454 | 3.015 | 2.795 |
| 12.55 | 9.100 | 72.37 | 16.896 | Amm2 | 3.546 | 3.484 | 3.208 | 2.854 |
| 15.93 | 9.312 | 101.12 | 17.007 | Amm2 | 3.612 | 3.504 | 3.380 | 2.957 |
| 19.41 | 9.201 | 130.45 | 17.124 | Amm2 | 3.703 | 3.513 | 3.473 | 3.087 |
| 22.99 | 5.482 | 157.08 | 17.293 | Amm2 | 3.722 | 3.545 | 3.845 | 3.680 |

In the relaxed steps the other five stresses stay within 0.031 GPa of the unstrained cell's. The first step's rise in stress over its strain is 124.3 GPa, where the elastic tensor, calculated separately, gives 141.8 for a very small one. The work of a step is the mean of stress times volume at its two ends, times its logarithmic strain, summed over the components. Up to step 5 that comes to 100.1 meV per atom, against a rise in energy of 101.1.

The highest stress is 9.31 GPa, at step 5, so the peak lies at a strain between 12.6 and 19.4%. If the curve bends downwards, no step rises by more than the one before it, so the peak is at most 2 × 9.100 − 8.307 = 9.89 GPa. The strength is then 9.31 to 9.89 GPa. At step 6 the bond that has stretched most in proportion, which need not be the longest, is Ni–Ni, from 2.56 Å at rest to 3.47. By the last relaxed step a new bond has formed, Ni–Ni, from 3.61 Å at rest to 2.62, so the structure is rearranging and not only stretching. A contact that was no bond at rest counts as a new one once it comes from beyond 1.25 to within 1.15 times its atom's nearest distance at rest, or from beyond 1.5 to within 1.2, if it is then under 1 Å longer than the sum of the covalent radii.

### The pull along [0 0 1]

In Cartesian axes the pull is along (0.00, 0.00, 1.00). Each step adds a strain of 3% to the last cell. At step 8 the stress fell when the relaxation started from the guess, so that run is set aside, and from that step on the listings are of runs without one.

Step 1:

```
point 1
DAV:  36    -0.298094944546E+03    0.60960E-06   -0.38176E-07  8600   0.141E-02
   1 F= -.29809494E+03 E0= -.29809494E+03  d E =0.000000E+00
  in kB     -15.50986   -15.50986   -61.17450    -0.00000     0.00000     0.00000
  largest force 40.4 meV/Å
point 2
DAV:  15    -0.298095809028E+03    0.36931E-06   -0.20261E-06  9736   0.328E-02
   1 F= -.29809581E+03 E0= -.29809581E+03  d E =0.000000E+00
  in kB     -19.26197   -19.26197   -64.20706    -0.00000     0.00000     0.00000
  largest force 8.0 meV/Å
point 3
DAV:  15    -0.298095723376E+03   -0.64007E-07   -0.40453E-07  7752   0.172E-02
   1 F= -.29809572E+03 E0= -.29809572E+03  d E =0.000000E+00
  in kB     -18.97341   -18.97341   -64.03491    -0.00000    -0.00000    -0.00000
  largest force 5.9 meV/Å
```

The last point's cell, positions and forces are:

```
  volume of cell :      296.21
      direct lattice vectors                 reciprocal lattice vectors
     0.000000000  0.000000000  4.317104400     0.000000000 -0.000000000  0.231636742
     8.900982728  0.000000000  0.000000000     0.112347145  0.064863655 -0.000000000
    -4.450491364  7.708477161  0.000000000    -0.000000000  0.129727309  0.000000000

 POSITION                                       TOTAL-FORCE (eV/Angst)
 -----------------------------------------------------------------------------------
      4.45049      2.56949      0.00000         0.000000     -0.000000      0.000000
      0.00000      5.13898      0.00000         0.000000     -0.000000      0.000000
      0.01802      2.57114      2.15855         0.000383      0.001366      0.000000
      2.21481      6.43851      2.15855        -0.001375     -0.000351      0.000000
     -2.23283      6.40730      2.15855         0.000992     -0.001015     -0.000000
      4.46851      5.13734      2.15855         0.000383     -0.001366      0.000000
      2.21766      1.30118      2.15855         0.000992      0.001015     -0.000000
      6.66530      1.26996      2.15855        -0.001375      0.000351     -0.000000
      5.98736      0.00000      0.00000         0.005884      0.000000      0.000000
      1.45681      2.52327      0.00000        -0.002942     -0.005096     -0.000000
     -2.99368      5.18521      0.00000        -0.002942      0.005096      0.000000
      0.00000      0.00000      2.15855         0.000000     -0.000000      0.000000
      3.51440      6.08713      0.00000         0.000771      0.001336      0.000000
      1.87217      0.00000      0.00000        -0.001543     -0.000000      0.000000
     -0.93609      1.62135      0.00000         0.000771     -0.001336     -0.000000
      4.47221      0.00000      2.15855         0.002863      0.000000     -0.000000
     -2.23611      3.87305      2.15855        -0.001432      0.002480      0.000000
      2.21438      3.83543      2.15855        -0.001432     -0.002480     -0.000000
 -----------------------------------------------------------------------------------
    total drift:                                0.000003      0.000004      0.000000
```

Step 2:

```
point 1
DAV:  46    -0.297733185230E+03   -0.57364E-06   -0.28731E-06 10272   0.209E-02
   1 F= -.29773319E+03 E0= -.29773319E+03  d E =0.000000E+00
  in kB     -16.19905   -16.19905  -103.47650     0.00000     0.00000     0.00000
  largest force 28.7 meV/Å
point 2
DAV:  17    -0.297733604793E+03   -0.53275E-06   -0.10811E-06  8408   0.288E-02
   1 F= -.29773360E+03 E0= -.29773360E+03  d E =0.000000E+00
  in kB     -17.91539   -17.91539  -104.22415    -0.00000     0.00000     0.00000
  largest force 6.4 meV/Å
point 3
DAV:  14    -0.297733563464E+03   -0.48745E-06   -0.36479E-07  7800   0.146E-02
   1 F= -.29773356E+03 E0= -.29773356E+03  d E =0.000000E+00
  in kB     -19.06306   -19.06306  -105.01150     0.00000     0.00000     0.00000
  largest force 9.1 meV/Å
point 4
DAV:  12    -0.297733566801E+03   -0.88855E-06   -0.35237E-07  7728   0.195E-02
   1 F= -.29773357E+03 E0= -.29773357E+03  d E =0.000000E+00
  in kB     -18.83308   -18.83308  -104.89420    -0.00000     0.00000     0.00000
  largest force 6.2 meV/Å
```

The last point's cell, positions and forces are:

```
  volume of cell :      300.89
      direct lattice vectors                 reciprocal lattice vectors
     0.000000000  0.000000000  4.446617500     0.000000000 -0.000000000  0.224890043
     8.839472411  0.000000029  0.000000000     0.113128923  0.065315015 -0.000000000
    -4.419736230  7.655207649  0.000000000    -0.000000000  0.130630029  0.000000000

 POSITION                                       TOTAL-FORCE (eV/Angst)
 -----------------------------------------------------------------------------------
      4.41974      2.55174      0.00000        -0.000000      0.000000     -0.000000
     -0.00000      5.10347      0.00000        -0.000000      0.000000      0.000000
      0.00586      2.53164      2.22331         0.005159     -0.003372     -0.000000
      2.22435      6.39446      2.22331         0.000341      0.006154     -0.000000
     -2.23020      6.38431      2.22331        -0.005500     -0.002782     -0.000000
      4.42560      5.12357      2.22331         0.005159      0.003372      0.000000
      2.18953      1.27089      2.22331        -0.005500      0.002782      0.000000
      6.64408      1.26074      2.22331         0.000341     -0.006154      0.000000
      5.94507      0.00000      0.00000        -0.002772     -0.000000     -0.000000
      1.44720      2.50663      0.00000         0.001386      0.002400     -0.000000
     -2.97254      5.14858      0.00000         0.001386     -0.002400      0.000000
      0.00000      0.00000      2.22331        -0.000000      0.000000      0.000000
      3.47898      6.02578      0.00000         0.000286      0.000496     -0.000000
      1.88150      0.00000      0.00000        -0.000572     -0.000000     -0.000000
     -0.94075      1.62943      0.00000         0.000286     -0.000496      0.000000
      4.45800      0.00000      2.22331         0.001043      0.000000     -0.000000
     -2.22900      3.86074      2.22331        -0.000522      0.000903      0.000000
      2.19073      3.79446      2.22331        -0.000522     -0.000903      0.000000
 -----------------------------------------------------------------------------------
    total drift:                               -0.000005     -0.000005      0.000000
```

Step 3:

```
point 1
DAV:  31    -0.297138702239E+03   -0.79427E-06   -0.33887E-07  8664   0.144E-02
   1 F= -.29713870E+03 E0= -.29713870E+03  d E =0.000000E+00
  in kB     -16.58507   -16.58507  -142.46214     0.00000     0.00000     0.00000
  largest force 26.3 meV/Å
point 2
DAV:  18    -0.297139241637E+03    0.18321E-07   -0.38810E-07  8280   0.149E-02
   1 F= -.29713924E+03 E0= -.29713924E+03  d E =0.000000E+00
  in kB     -18.20450   -18.20450  -143.16794     0.00000     0.00000    -0.00000
  largest force 3.8 meV/Å
```

The last point's cell, positions and forces are:

```
  volume of cell :      306.04
      direct lattice vectors                 reciprocal lattice vectors
     0.000000000  0.000000000  4.580016000     0.000000000 -0.000000000  0.218339849
     8.783990412  0.000000029  0.000000000     0.113843476  0.065727562 -0.000000000
    -4.391995231  7.607158829  0.000000000    -0.000000000  0.131455123  0.000000000

 POSITION                                       TOTAL-FORCE (eV/Angst)
 -----------------------------------------------------------------------------------
      4.39200      2.53572      0.00000        -0.000000      0.000000     -0.000000
     -0.00000      5.07144      0.00000        -0.000000      0.000000     -0.000000
     -0.00214      2.49895      2.29001        -0.003040      0.000717     -0.000000
      2.22891      6.35583      2.29001         0.000899     -0.002991      0.000000
     -2.22677      6.35954      2.29001         0.002141      0.002274      0.000000
      4.38985      5.10821      2.29001        -0.003040     -0.000717      0.000000
      2.16523      1.24762      2.29001         0.002141     -0.002274     -0.000000
      6.62091      1.25133      2.29001         0.000899      0.002991      0.000000
      5.90557      0.00000      0.00000        -0.001274     -0.000000     -0.000000
      1.43921      2.49279      0.00000         0.000637      0.001103      0.000000
     -2.95278      5.11437      0.00000         0.000637     -0.001103     -0.000000
      0.00000      0.00000      2.29001        -0.000000      0.000000     -0.000000
      3.44771      5.97160      0.00000        -0.001889     -0.003272     -0.000000
      1.88858      0.00000      0.00000         0.003778      0.000000      0.000000
     -0.94429      1.63556      0.00000        -0.001889      0.003272      0.000000
      4.44014      0.00000      2.29001        -0.001750     -0.000000     -0.000000
     -2.22007      3.84527      2.29001         0.000875     -0.001515      0.000000
      2.17192      3.76188      2.29001         0.000875      0.001515     -0.000000
 -----------------------------------------------------------------------------------
    total drift:                               -0.000006     -0.000005      0.000000
```

Step 4:

```
point 1
DAV:  28    -0.296342496580E+03    0.44559E-06   -0.18193E-06 11672   0.240E-02
   1 F= -.29634250E+03 E0= -.29634250E+03  d E =0.000000E+00
  in kB     -16.01210   -16.01210  -169.14393    -0.00000     0.00000    -0.00000
  largest force 34.6 meV/Å
point 2
DAV:  19    -0.296342791671E+03   -0.22641E-06   -0.42317E-07  8464   0.173E-02
   1 F= -.29634279E+03 E0= -.29634279E+03  d E =0.000000E+00
  in kB     -20.45104   -20.45104  -171.98310    -0.00000     0.00000    -0.00000
  largest force 15.9 meV/Å
point 3
DAV:  14    -0.296342844966E+03    0.17432E-06   -0.77843E-07  8512   0.283E-02
   1 F= -.29634284E+03 E0= -.29634284E+03  d E =0.000000E+00
  in kB     -17.61114   -17.61114  -170.07484    -0.00000     0.00000    -0.00000
  largest force 30.6 meV/Å
point 4
DAV:  14    -0.296342926682E+03    0.71428E-07   -0.92847E-07  8128   0.291E-02
   1 F= -.29634293E+03 E0= -.29634293E+03  d E =0.000000E+00
  in kB     -17.27451   -17.27451  -170.08183    -0.00000     0.00000    -0.00000
  largest force 8.5 meV/Å
point 5
DAV:  13    -0.296342984954E+03   -0.55428E-07   -0.63287E-07  7728   0.193E-02
   1 F= -.29634298E+03 E0= -.29634298E+03  d E =0.000000E+00
  in kB     -17.75362   -17.75362  -170.36411    -0.00000     0.00000     0.00000
  largest force 14.4 meV/Å
point 6
DAV:  10    -0.296343028875E+03   -0.42062E-06   -0.43790E-06 10904   0.246E-02
   1 F= -.29634303E+03 E0= -.29634303E+03  d E =0.000000E+00
  in kB     -17.53650   -17.53650  -170.10312    -0.00000     0.00000     0.00000
  largest force 8.0 meV/Å
```

The last point's cell, positions and forces are:

```
  volume of cell :      311.33
      direct lattice vectors                 reciprocal lattice vectors
     0.000000000  0.000000000  4.717416500     0.000000000 -0.000000000  0.211980435
     8.729586663  0.000000000  0.000000000     0.114552961  0.066137183 -0.000000000
    -4.364793331  7.560043815  0.000000000    -0.000000000  0.132274366  0.000000000

 POSITION                                       TOTAL-FORCE (eV/Angst)
 -----------------------------------------------------------------------------------
      4.36479      2.52001      0.00000        -0.000000      0.000000     -0.000000
      0.00000      5.04003      0.00000        -0.000000     -0.000000     -0.000000
     -0.00888      2.47114      2.35871         0.007148     -0.000728     -0.000000
      2.22916      6.31679      2.35871        -0.002944      0.006555     -0.000000
     -2.22029      6.33216      2.35871        -0.004204     -0.005827     -0.000000
      4.35592      5.08890      2.35871         0.007148      0.000728      0.000000
      2.14451      1.22788      2.35871        -0.004204      0.005827      0.000000
      6.59396      1.24326      2.35871        -0.002944     -0.006555     -0.000000
      5.86658      0.00000      0.00000        -0.008011     -0.000000      0.000000
      1.43150      2.47943      0.00000         0.004006      0.006938      0.000000
     -2.93329      5.08061      0.00000         0.004006     -0.006938     -0.000000
      0.00000      0.00000      2.35871        -0.000000      0.000000      0.000000
      3.41608      5.91682      0.00000         0.000931      0.001612     -0.000000
      1.89744      0.00000      0.00000        -0.001862     -0.000000      0.000000
     -0.94872      1.64323      0.00000         0.000931     -0.001612      0.000000
      4.41894      0.00000      2.35871         0.000038      0.000000     -0.000000
     -2.20947      3.82691      2.35871        -0.000019      0.000033     -0.000000
      2.15532      3.73313      2.35871        -0.000019     -0.000033      0.000000
 -----------------------------------------------------------------------------------
    total drift:                               -0.000003     -0.000004      0.000000
```
